# A shear to the peak of the stress for S79: NaFeCuO2

Its self-consistent runs, the preliminary ones and those for corrections included. Energies and band edges depend on the program, functional, cutoff and k-points. A gap that is reported also takes in k-points off these meshes
| Program | Functional | Cutoff (eV) | Cell | Å³/atom | k-points | Energy (eV) | Band edges on its mesh (eV) | Pressure (GPa) | Largest force (eV/Å) |
| --- | --- | --- | --- | --- | --- | --- | --- | --- | --- |
| Our DFT code | r2scan+rvv10 (spin) | 500 | Na4Cu4Fe4O8 | 11.994 | 14 | −54963.13787 | 9.9703 10.4593 | 0.274 | 0.0434 |
| Our DFT code | r2scan+rvv10 (spin) | 500 | Na4Cu4Fe4O8 | 12.072 | 24 | −54963.14130 | 9.8009 10.4283 | 0.001 | 0.0015 |
| Our DFT code | r2scan+rvv10 (spin) | 500 | Na4Cu4Fe4O8 | 12.072 | 46 | −54963.14130 | 9.8690 10.3836 | 0.002 | 0.0014 |
| Our DFT code | r2scan+rvv10 (spin) | 500 | Na4Cu4Fe4O8 | 12.072 | 40 | −54963.14137 | 9.8344 10.4286 | 0.000 | 0.0015 |
| Our DFT code | r2scan+rvv10 (spin) | 500 | Na4Cu4Fe4O8 | 12.072 | 46 | −54963.13848 | 9.8682 10.3834 | 0.004 | 0.0019 |
| Our DFT code | r2scan+rvv10 (spin) | 500 | Na4Cu4Fe4O8 | 12.193 | 46 | −54963.12153 | 9.7150 10.2575 | −1.016 | 0.0005 |
| Our DFT code | r2scan+rvv10 (spin) | 500 | Na4Cu4Fe4O8 | 12.193 | 46 | −54963.12757 | 9.7360 10.2770 | −0.798 | 0.0008 |
| Our DFT code | r2scan+rvv10 (spin) | 500 | Na4Cu4Fe4O8 | 12.193 | 46 | −54963.13347 | 9.7050 10.2633 | −0.503 | 0.0013 |
| Our DFT code | r2scan+rvv10 (spin) | 500 | Na4Cu4Fe4O8 | 12.074 | 46 | −54963.13848 | 9.8658 10.3820 | 0.001 | 0.0005 |
| Our DFT code | r2scan+rvv10 (spin) | 500 | Na4Cu4Fe4O8 | 12.080 | 46 | −54963.09749 | 9.8485 10.3789 | 0.017 | 0.0016 |
| Our DFT code | r2scan+rvv10 (spin) | 500 | Na4Cu4Fe4O8 | 12.098 | 46 | −54963.09753 | 9.8229 10.3612 | −0.018 | 0.0012 |
| Our DFT code | r2scan+rvv10 (spin) | 500 | Na4Cu4Fe4O8 | 12.090 | 46 | −54963.09758 | 9.8329 10.3679 | 0.004 | 0.0008 |
| Our DFT code | r2scan+rvv10 (spin) | 500 | Na4Cu4Fe4O8 | 12.112 | 46 | −54962.97580 | 9.7716 10.3523 | 0.021 | 0.0004 |
| Our DFT code | r2scan+rvv10 (spin) | 500 | Na4Cu4Fe4O8 | 12.127 | 46 | −54962.97597 | 9.7570 10.3390 | 0.013 | 0.0018 |
| Our DFT code | r2scan+rvv10 (spin) | 500 | Na4Cu4Fe4O8 | 12.130 | 46 | −54962.97595 | 9.7542 10.3355 | −0.000 | 0.0005 |
| Our DFT code | r2scan+rvv10 (spin) | 500 | Na4Cu4Fe4O8 | 12.169 | 46 | −54962.80546 | 9.7284 10.2988 | −0.028 | 0.0011 |
| Our DFT code | r2scan+rvv10 (spin) | 500 | Na4Cu4Fe4O8 | 12.174 | 46 | −54962.80506 | 9.7282 10.2973 | −0.015 | 0.0010 |
| Our DFT code | r2scan+rvv10 (spin) | 500 | Na4Cu4Fe4O8 | 12.171 | 46 | −54962.80506 | 9.7315 10.2995 | 0.005 | 0.0025 |
| Our DFT code | r2scan+rvv10 (spin) | 500 | Na4Cu4Fe4O8 | 12.212 | 46 | −54962.64893 | 9.7070 10.2465 | −0.059 | 0.0008 |
| Our DFT code | r2scan+rvv10 (spin) | 500 | Na4Cu4Fe4O8 | 12.206 | 46 | −54962.64868 | 9.7165 10.2536 | 0.001 | 0.0026 |
| Our DFT code | r2scan+rvv10 (spin) | 500 | Na4Cu4Fe4O8 | 12.151 | 46 | −54962.89393 | 9.7424 10.3182 | 0.008 | 0.0017 |
| Our DFT code | r2scan+rvv10 (spin) | 500 | Na4Cu4Fe4O8 | 12.151 | 46 | −54962.89399 | 9.7415 10.3176 | 0.003 | 0.0013 |
| Our DFT code | r2scan+rvv10 (spin) | 500 | Na4Cu4Fe4O8 | 12.192 | 46 | −54962.71815 | 9.7190 10.2757 | −0.024 | 0.0010 |
| Our DFT code | r2scan+rvv10 (spin) | 500 | Na4Cu4Fe4O8 | 12.190 | 46 | −54962.71793 | 9.7221 10.2777 | 0.002 | 0.0007 |
| Our DFT code | r2scan+rvv10 (spin) | 500 | Na4Cu4Fe4O8 | 12.161 | 46 | −54962.84995 | 9.7367 10.3084 | 0.009 | 0.0020 |
| Our DFT code | r2scan+rvv10 (spin) | 500 | Na4Cu4Fe4O8 | 12.181 | 46 | −54962.76049 | 9.7261 10.2893 | 0.003 | 0.0021 |
